# Carrier masses: MoXeO3, polymorph S63

The nominal charges in MoXeO3 are Mo +4, Xe +2 and O -2.

Band edges (VASP, r²SCAN without spin–orbit coupling; interpolated by BoltzTraP2)
| State | Share that it stands for at 300 K | k-points | Valence top (eV) | Conduction bottom (eV) | Gap (eV) | Fit's miss at held-out points (meV) |
| --- | --- | --- | --- | --- | --- | --- |
| S63 | 1.00 | 94 | −1.368 | 0.099 | 1.467 | 3.1 |

Effective masses at 300 K and a net doping of 10¹⁷ per cm³, in mₑ (BoltzTraP2; the conductivity mass is the harmonic mean of three perpendicular axes; k and [u v w], a lattice direction within 8°, refer to the cell that was run, which may be oblique and unlike the conventional one, and directions in round brackets are Cartesian in its frame; ± is the largest change with a tenth of the k-points left out)
| State | Carriers | Edge's character in the run that relaxed the cell | Edge at k | Valleys there, with spin | Band's width (eV) | Conductivity mass | Lightest | Heaviest | Density-of-states mass |
| --- | --- | --- | --- | --- | --- | --- | --- | --- | --- |
| S63 | holes | Xe p 99% | (0, 0, 0.5) | 2 | 0.12 | 8.20 ± 0.11 | 3.0 along [1 1 0] | over 30 along [0 1 2] | 6.7 |
| S63 | electrons | Mo d 70%, O p 27% | (0, 0, 0) | 2 | 0.88 | 1.06 ± 0.01 | 0.55 along [2 −1 0] | over 30 along [0 1 2] | 2.1 |

The undoped crystal, with the gap for atoms at rest widened by 1.89 eV, as the dielectric-dependent hybrid of r²SCAN widens it
| State | T (K) | Gap (eV) | N_c (per cm³) | N_v (per cm³) | Carriers of each kind (per cm³) |
| --- | --- | --- | --- | --- | --- |
| S63 | 300 | 3.35 | 7.6×10¹⁹ | 4.4×10²⁰ | 1.2×10⁻⁸ |
| S63 | 600 | 3.35 | 1.7×10²⁰ | 1.3×10²¹ | 3.9×10⁶ |
| S63 | 900 | 3.35 | 2.6×10²⁰ | 2.4×10²¹ | 3.2×10¹¹ |

The doped crystal at 300 K with one time between collisions (none for a conductivity mass over 3, and no Hall factor across an axis with such a mass)
| State | Carriers | Hall factor at 10¹⁷, for a field along the lightest, middle and heaviest axes |
| --- | --- | --- |
| S63 | electrons | none, none, 1.00 |

No mobility from the Boltzmann equation
For holes: The holes' conductivity mass is over 3 electron masses, so they would go only about an atomic spacing between collisions, and band transport doesn't describe them.
For electrons: It would need the static permittivity and the elastic constants of this cell from DFT.

Wall time and hardware
VASP, r²SCAN, the density and the bands at 94 k-points, with their fit; 40 atoms; 5095 s on 16 CPUs (AMD EPYC)
BoltzTraP2, four fits of the bands with their transport sums; 40 atoms; 41 s on 4 CPUs (Intel Xeon)
BoltzTraP2, one fit with the sums for the Hall factor; 40 atoms; 24 s on 16 CPUs (Intel Xeon)
